# Tests for magnetic moments: Ca3Sc2Cr2S3F18

The nominal charges in Ca3Sc2Cr2S3F18 are Ca +2, Sc +3, Cr +6, S -2 and F -1.

Our DFT code, spin-polarised r²SCAN+U with U in eV of Cr 3.1, polymorph F2 (state F2-1), seeded moments: free atoms (some lines and columns)
Crystal: 56 atoms, lattice volume = 799.586 Å³
Starting moments: Σ|m| = 10.76 μB on 4 of 56 sites
SCF iter   1: F=-67423.259090 eV  dr2=3.16e2  M=8.998 μB ∫|m|=14.866 μB
SCF iter   2: F=-67652.856618 eV  dr2=5.26e1  M=12.000 μB ∫|m|=13.396 μB
SCF iter  10: F=-67689.461462 eV  dr2=3.88e-1  M=12.000 μB ∫|m|=12.416 μB
SCF iter  18: F=-67689.650386 eV  dr2=1.79e-5  M=12.000 μB ∫|m|=12.485 μB
SCF converged after 18 iterations
Magnetization: 12.0000 μB (230.0000 up, 218.0000 down)
Absolute magnetization: 12.5088 μB (∫|ρ↑−ρ↓|, with the PAW one-centre terms)
E sigma→0 (E₀):  -67689.650386 eV

Our DFT code, spin-polarised r²SCAN+U with U in eV of Cr 3.1, polymorph F2 (state F2-1), a start without moments: nominal charges (some lines and columns)
Crystal: 56 atoms, lattice volume = 799.586 Å³
SCF iter   1: dr2=6.61e2  M=0.000 μB ∫|m|=0.000 μB
SCF iter   2: dr2=7.02e2  M=0.000 μB ∫|m|=0.000 μB
SCF iter  10: F=-67493.453984 eV  dr2=2.14e2  M=-1.921 μB ∫|m|=4.233 μB
SCF iter  18: F=-67685.790300 eV  dr2=1.32e-7  M=2.000 μB ∫|m|=8.224 μB
SCF converged after 18 iterations
Magnetization: 2.0000 μB (225.0000 up, 223.0000 down)
Absolute magnetization: 9.2982 μB (∫|ρ↑−ρ↓|, with the PAW one-centre terms)
E sigma→0 (E₀):  -67685.790300 eV

Our DFT code, spin-polarised r²SCAN+U with U in eV of Cr 3.1, polymorph F2 (state F2-1), seeded moments: last state (some lines and columns)
Crystal: 56 atoms, lattice volume = 799.586 Å³
Starting moments: Σ|m| = 11.22 μB on 4 of 56 sites
SCF iter   1: dr2=3.00e2  M=9.000 μB ∫|m|=14.348 μB
SCF iter   2: dr2=2.98e1  M=12.000 μB ∫|m|=12.897 μB
SCF iter   8: dr2=3.01e-2  M=12.000 μB ∫|m|=12.464 μB
SCF iter  14: F=-67689.650380 eV  dr2=3.16e-5  M=12.000 μB ∫|m|=12.486 μB
SCF converged after 14 iterations
Magnetization: 12.0000 μB (230.0000 up, 218.0000 down)
Absolute magnetization: 12.5093 μB (∫|ρ↑−ρ↓|, with the PAW one-centre terms)
E sigma→0 (E₀):  -67689.650380 eV
